# Powder patterns and thermal motion: Ca2Hf3Se8S24, polymorph S6

DFT here is VASP in r²SCAN+rVV10.

The nominal charges in Ca2Hf3Se8S24 are Ca +2, Hf +4, Se +4 and S -2.

Conventional cell of polymorph S6 at 300 K, from DFT's static cell and the learned potential's expansion by zero-point and thermal motion together
| Space group | a (Å) | b | c | α (°) | β | γ |
| --- | --- | --- | --- | --- | --- | --- |
| P1 | 8.638 | 8.904 | 13.943 | 72.2 | 84.9 | 69.6 |

Its highest X-ray peaks from 2θ = 3.1° to 70°, simulated for a wavelength of 1.5406 Å and lines 0.12° wide, each given by the reflection that adds the most at its top, and how far the learned potential's own cell would shift that
| h k l | d (Å) | 2θ (°) | Peak's height (highest = 100) | Shift in 2θ (°) |
| --- | --- | --- | --- | --- |
| 0 1 1 | 7.944 | 11.13 | 53 | 0.00 |
| 1 0 1 | 6.852 | 12.91 | 100 | 0.06 |
| 0 1 2 | 6.050 | 14.63 | 71 | −0.01 |
| 1 1 2 | 5.522 | 16.04 | 51 | 0.03 |
| −1 1 1 | 4.923 | 18.00 | 54 | 0.03 |
| 0 0 5 | 2.655 | 33.73 | 45 | 0.12 |

Mean square displacements in S6 at 300 K, in the learned potential (Å²)
| S | Ca | Se | Hf |
| --- | --- | --- | --- |
| 0.0238 | 0.0197 | 0.0360 | 0.0139 |

Limits and warnings
Texture, absorption, anomalous scattering and diffuse scattering are left out.
For Se in S6 47% of the rms force isn't harmonic at 600 K, so that element's motion is rough from there.
No separate long-range electric term is added to the phonons, so the splitting of longitudinal from transverse optical modes is missing at Γ and rough near it.
